# Inelastic neutron scattering: Sr4Cu8Si5Se3O24, polymorph S8

The nominal charges in Sr4Cu8Si5Se3O24 are Sr +2, Cu +1, Si +4, Se +4 and O -2.

Inelastic neutron scattering of polymorph S8: peaks of a powder's coherent one-phonon spectrum at 20 K, from the learned potential's phonons, averaged over Q from 2 to 10 1/Å
A peak is a bin, 1.30 meV wide, that stands over three combined standard errors above the dip between it and any higher one. The search starts after the first bin that lies wholly above 0.1 THz, and at most the ten highest are listed.
| Energy (meV) | THz | S (fm² per meV and atom) | Standard error of S over ten batches of directions |
| --- | --- | --- | --- |
| 7.2 | 1.73 | 0.2008 | ±0.0030 |
| 21.5 | 5.20 | 0.0832 | ±0.0011 |
| 26.7 | 6.46 | 0.0424 | ±0.0007 |
| 30.6 | 7.40 | 0.0315 | ±0.0006 |
| 34.5 | 8.35 | 0.0338 | ±0.0004 |
| 37.1 | 8.98 | 0.0259 | ±0.0004 |
| 41.0 | 9.92 | 0.0301 | ±0.0005 |
| 47.5 | 11.50 | 0.0267 | ±0.0003 |
| 52.8 | 12.76 | 0.0265 | ±0.0006 |
| 58.0 | 14.02 | 0.0223 | ±0.0002 |

Limits and warnings
The bars cover the sampling alone. Incoherent scattering, absorption, scattering by several phonons and the modes' widths are left out, as is which Q and E an instrument can reach.
With the force constants interpolated between the supercell's own wave vectors, S8 has imaginary modes down to 0.13i THz, which are left out of any sum that meets them. At q = (0, 0, −1/7) in the conventional cell's reciprocal axes, interpolation gives 0.13i THz, and a supercell that holds that wave vector gives 0.24 THz. So that mode is an artefact of the interpolation.
For Sr in S8 44% of the rms force isn't harmonic at 600 K, so that element's motion is rough from there.
No separate long-range electric term is added to the phonons, so the splitting of longitudinal from transverse optical modes is missing at Γ and rough near it.

Wall time and hardware
The phonons, the pair distributions and the neutron spectra together, in the learned potential, for S8 (44 atoms in the cell): 89 s on one H100 and 20 CPU cores, both shared with up to five other calculations.
